# A search for the voltage window for F1-1: Er3Bi8Sb

Its self-consistent runs, the preliminary ones and those for corrections included. Energies and band edges depend on the cutoff and k-points, and different programs and functionals share no zero
| Program | Functional | Cutoff (eV) | Cell | Å³/atom | k-points | Energy (eV) | Pressure (GPa) | Largest force (eV/Å) |
| --- | --- | --- | --- | --- | --- | --- | --- | --- |
| VASP | r2scan+rvv10 (spin, 4f in the core) | 500 | Bi2Er3Sb1 | 29.958 | 7 | −249.05694 |  | 0.0378 |
| VASP | r2scan+rvv10 (4f in the core) | 600 | Bi2Er3Sb1 | 29.609 | 10 | −248.98572 | −0.036 | 0.0053 |
| VASP | r2scan+rvv10 (spin, 4f in the core) | 500 | Bi2Er3Sb1 | 29.609 | 19 | −248.99784 |  | 0.0073 |
| VASP | r2scan+rvv10 (4f in the core) | 500 | Bi2Er3Sb1 | 29.609 | 19 | −248.99785 |  | 0.0073 |
| VASP | r2scan+rvv10 (4f in the core) | 600 | Bi2Er3Sb1 | 29.609 | 31 | −248.99803 | −0.026 | 0.0020 |
| VASP | r2scan+rvv10 (spin, 4f in the core) | 500 | Er1Bi1 | 30.488 | 8 | −93.61970 |  | 0.0000 |
| VASP | r2scan+rvv10 (4f in the core) | 600 | Er1Bi1 | 30.141 | 20 | −93.66383 | −0.021 | 0.0000 |
| VASP | r2scan+rvv10 (spin, 4f in the core) | 500 | Er1Bi1 | 30.141 | 35 | −93.65984 |  | 0.0000 |
| VASP | r2scan+rvv10 (4f in the core) | 500 | Er1Bi1 | 30.141 | 35 | −93.65984 |  | 0.0000 |
| VASP | r2scan+rvv10 (4f in the core) | 600 | Er1Bi1 | 30.141 | 72 | −93.66587 | −0.040 | 0.0000 |
| VASP | r2scan+rvv10 (spin, 4f in the core) | 500 | Er5Sb4Bi1 | 29.444 | 5 | −340.25155 |  | 0.0893 |
| VASP | r2scan+rvv10 (4f in the core) | 600 | Er5Sb4Bi1 | 28.896 | 5 | −340.28909 | 0.014 | 0.0176 |
| VASP | r2scan+rvv10 (spin, 4f in the core) | 500 | Er5Sb4Bi1 | 28.896 | 14 | −340.37995 |  | 0.0302 |
| VASP | r2scan+rvv10 (4f in the core) | 500 | Er5Sb4Bi1 | 28.896 | 14 | −340.37995 |  | 0.0311 |
| VASP | r2scan+rvv10 (4f in the core) | 600 | Er5Sb4Bi1 | 28.896 | 24 | −340.35257 | −0.043 | 0.0106 |
| VASP | r2scan+rvv10 (spin, 4f in the core) | 500 | Bi1Er3Sb2 | 29.564 | 7 | −217.06347 |  | 0.0416 |
| VASP | r2scan+rvv10 (4f in the core) | 600 | Bi1Er3Sb2 | 29.068 | 10 | −216.99474 | 0.002 | 0.0042 |
| VASP | r2scan+rvv10 (spin, 4f in the core) | 500 | Bi1Er3Sb2 | 29.068 | 19 | −217.00798 |  | 0.0073 |
| VASP | r2scan+rvv10 (4f in the core) | 500 | Bi1Er3Sb2 | 29.068 | 19 | −217.00798 |  | 0.0074 |
| VASP | r2scan+rvv10 (4f in the core) | 600 | Bi1Er3Sb2 | 29.068 | 31 | −217.00690 | 0.011 | 0.0025 |
| VASP | r2scan+rvv10 (spin, 4f in the core) | 500 | Sb5Bi1Er6 | 29.317 | 9 | −402.10386 |  | 0.0382 |
| VASP | r2scan+rvv10 (4f in the core) | 600 | Sb5Bi1Er6 | 28.767 | 10 | −402.07844 | 0.006 | 0.0062 |
| VASP | r2scan+rvv10 (spin, 4f in the core) | 500 | Sb5Bi1Er6 | 28.767 | 30 | −402.00353 |  | 0.0051 |
| VASP | r2scan+rvv10 (4f in the core) | 500 | Sb5Bi1Er6 | 28.767 | 30 | −402.00353 |  | 0.0047 |
| VASP | r2scan+rvv10 (4f in the core) | 600 | Sb5Bi1Er6 | 28.767 | 46 | −402.02012 | 0.119 | 0.0071 |
| VASP | r2scan+rvv10 (spin, 4f in the core) | 500 | Li3Er1Bi2 | 22.413 | 9 | −166.18164 |  | 0.0522 |
| VASP | r2scan+rvv10 (4f in the core) | 600 | Li3Er1Bi2 | 22.075 | 12 | −166.26367 | −0.055 | 0.0136 |
| VASP | r2scan+rvv10 (4f in the core) | 600 | Li3Er1Bi2 | 22.075 | 54 | −166.29677 | −0.134 | 0.0246 |
| VASP | r2scan+rvv10 (spin) | 500 | Li6Bi3 | 21.363 | 12 | −203.10715 |  | 0.0465 |
| VASP | r2scan+rvv10 | 600 | Li6Bi3 | 21.035 | 12 | −203.21980 | 0.001 | 0.0044 |
| VASP | r2scan+rvv10 | 600 | Li6Bi3 | 21.035 | 35 | −203.06227 | 0.059 | 0.0124 |
| VASP | r2scan+rvv10 (spin, 4f in the core) | 500 | Er1Sb1 | 28.799 | 10 | −61.65708 |  | 0.0000 |
| VASP | r2scan+rvv10 (4f in the core) | 600 | Er1Sb1 | 28.554 | 20 | −61.67281 | −0.015 | 0.0000 |
| VASP | r2scan+rvv10 (spin, 4f in the core) | 500 | Er1Sb1 | 28.554 | 35 | −61.67064 |  | 0.0000 |
| VASP | r2scan+rvv10 (4f in the core) | 500 | Er1Sb1 | 28.554 | 35 | −61.67064 |  | 0.0000 |
| VASP | r2scan+rvv10 (4f in the core) | 600 | Er1Sb1 | 28.554 | 72 | −61.67386 | −0.003 | 0.0000 |
| VASP | r2scan+rvv10 (spin, 4f in the core) | 500 | Li3Er1Sb2 | 20.881 | 9 | −102.10158 |  | 0.0450 |
| VASP | r2scan+rvv10 (4f in the core) | 600 | Li3Er1Sb2 | 20.809 | 9 | −102.12345 | 0.006 | 0.0061 |
| VASP | r2scan+rvv10 (4f in the core) | 600 | Li3Er1Sb2 | 20.809 | 38 | −102.19438 | −0.175 | 0.0123 |
| VASP | r2scan+rvv10 (4f in the core) | 600 | Li3Er1Sb2 | 20.809 | 54 | −102.19428 | −0.180 | 0.0141 |
